# A search under pressure: Na2Li2TiSiF12

DFT here is VASP in r²SCAN+rVV10.

S40 at 12 GPa, as DFT relaxed it:
Pc; a 4.833, b 10.063, c 8.380, α 90.0, β 124.8, γ 90.0
Na 2a 0.748 0.785 0.748
Na 2a 0.337 0.311 0.747
Li 2a 0.978 0.882 0.499
Li 2a 0.608 0.392 0.499
Ti 2a 0.484 0.891 0.006
Si 2a 0.108 0.611 0.501
F 2a 0.699 0.951 0.565
F 2a 0.593 0.133 0.752
F 2a 0.357 0.102 0.252
F 2a 0.444 0.378 0.231
F 2a 0.222 0.241 0.954
F 2a 0.775 0.602 0.268
F 2a 0.871 0.302 0.053
F 2a 0.999 0.468 0.550
F 2a 0.078 0.964 0.927
F 2a 0.264 0.276 0.452
F 2a 0.846 0.787 0.056
F 2a 0.342 0.536 0.440
Na has 8 F at 2.15–2.39 Å; Li has 6 F at 1.81–2.04 Å; Ti has 6 F at 1.81–1.89 Å; Si has 6 F at 1.66–1.71 Å.

VASP's OSZICAR for S40 at 12 GPa, and the stress from its OUTCAR, to which the script adds a correction for the finite basis (the Pulay stress):
       N       E                     dE             d eps       ncg     rms          rms(c)
DAV:   1    -0.267325516153E+03   -0.26733E+03   -0.48035E+00 11840   0.190E+01    0.479E+00
DAV:   2    -0.266880208523E+03    0.44531E+00   -0.91595E-01 12384   0.126E+01    0.277E+00
DAV:   3    -0.266869331177E+03    0.10877E-01   -0.11107E-01 13132   0.371E+00    0.183E+00
DAV:   4    -0.266868960085E+03    0.37109E-03   -0.43561E-02 13616   0.175E+00    0.424E-01
DAV:   5    -0.266866896535E+03    0.20636E-02   -0.94981E-03 12364   0.109E+00    0.127E-01
DAV:   6    -0.266866917005E+03   -0.20471E-04   -0.23563E-03 13576   0.287E-01    0.653E-02
DAV:   7    -0.266866880663E+03    0.36342E-04   -0.13564E-04 11100   0.161E-01    0.362E-02
DAV:   8    -0.266866856653E+03    0.24010E-04   -0.27383E-05  6680   0.794E-02    0.113E-02
DAV:   9    -0.266866845843E+03    0.10810E-04   -0.43505E-05  7040   0.525E-02    0.601E-03
DAV:  10    -0.266866848112E+03   -0.22690E-05   -0.60148E-06  5336   0.274E-02
   1 F= -.26686685E+03 E0= -.26686685E+03  d E =-.288449E-15
  in kB     113.95262   114.65273   114.57300     0.00000     0.00000     0.08300
  external pressure =      114.39 kB  Pullay stress =        0.00 kB

S56 at 12 GPa, as DFT relaxed it:
P21; a 4.837, b 6.883, c 10.066, α 90.0, β 90.0, γ 90.0
Na 2a 0.457 0.141 0.959
Na 2a 0.046 0.152 0.445
Li 2a 0.932 0.393 0.868
Li 2a 0.564 0.396 0.355
Ti 2a 0.434 0.388 0.641
Si 2a 0.062 0.392 0.137
F 2a 0.550 0.643 0.652
F 2a 0.952 0.624 0.144
F 2a 0.356 0.460 0.210
F 2a 0.104 0.460 0.716
F 2a 0.227 0.838 0.951
F 2a 0.256 0.838 0.461
F 2a 0.824 0.663 0.877
F 2a 0.698 0.641 0.379
F 2a 0.219 0.438 0.988
F 2a 0.263 0.446 0.477
F 2a 0.091 0.839 0.721
F 2a 0.411 0.835 0.198
Na has 8 F at 2.15–2.40 Å; Li has 6 F at 1.80–2.09 Å; Ti has 6 F at 1.82–1.89 Å; Si has 6 F at 1.65–1.71 Å.

VASP's OSZICAR for S56 at 12 GPa, and the stress from its OUTCAR, to which the script adds a correction for the finite basis (the Pulay stress):
       N       E                     dE             d eps       ncg     rms          rms(c)
DAV:   1    -0.267210624571E+03   -0.26721E+03   -0.47208E+00 12712   0.186E+01    0.459E+00
DAV:   2    -0.266812794991E+03    0.39783E+00   -0.84558E-01 13512   0.119E+01    0.275E+00
DAV:   3    -0.266803181067E+03    0.96139E-02   -0.10408E-01 13896   0.360E+00    0.183E+00
DAV:   4    -0.266802896083E+03    0.28498E-03   -0.44756E-02 14928   0.182E+00    0.426E-01
DAV:   5    -0.266800793809E+03    0.21023E-02   -0.10340E-02 13440   0.115E+00    0.134E-01
DAV:   6    -0.266800820200E+03   -0.26391E-04   -0.24250E-03 14760   0.293E-01    0.654E-02
DAV:   7    -0.266800775700E+03    0.44500E-04   -0.17211E-04 12256   0.183E-01    0.356E-02
DAV:   8    -0.266800752177E+03    0.23523E-04   -0.51771E-05  8328   0.791E-02    0.140E-02
DAV:   9    -0.266800738985E+03    0.13192E-04   -0.39291E-05  7568   0.619E-02    0.572E-03
DAV:  10    -0.266800742000E+03   -0.30147E-05   -0.84609E-06  5936   0.338E-02
   1 F= -.26680074E+03 E0= -.26680074E+03  d E =-.856016E-11
  in kB     113.97276   114.38911   114.78421     0.00000     0.00000     0.11157
  external pressure =      114.38 kB  Pullay stress =        0.00 kB

S83 at 12 GPa, as DFT relaxed it:
Pc; a 6.882, b 4.834, c 10.083, α 90.0, β 90.0, γ 90.0
Na 2a 0.247 0.705 0.699
Na 2a 0.764 0.207 0.298
Li 2a 0.505 0.183 0.615
Li 2a 0.004 0.687 0.393
Ti 2a 0.498 0.318 0.889
Si 2a 0.999 0.812 0.113
F 2a 0.440 0.848 0.545
F 2a 0.945 0.341 0.470
F 2a 0.249 0.552 0.372
F 2a 0.751 0.802 0.399
F 2a 0.772 0.073 0.629
F 2a 0.231 0.297 0.604
F 2a 0.050 0.969 0.262
F 2a 0.550 0.489 0.724
F 2a 0.947 0.523 0.201
F 2a 0.447 0.007 0.787
F 2a 0.065 0.896 0.537
F 2a 0.572 0.352 0.462
Na has 8 F at 2.14–2.42 Å; Li has 6 F at 1.80–2.13 Å; Ti has 6 F at 1.81–1.89 Å; Si has 6 F at 1.66–1.72 Å.

VASP's OSZICAR for S83 at 12 GPa, and the stress from its OUTCAR, to which the script adds a correction for the finite basis (the Pulay stress):
       N       E                     dE             d eps       ncg     rms          rms(c)
DAV:   1    -0.267208119365E+03   -0.26721E+03   -0.47795E+00 11312   0.188E+01    0.469E+00
DAV:   2    -0.266785571525E+03    0.42255E+00   -0.87608E-01 11776   0.123E+01    0.274E+00
DAV:   3    -0.266776406589E+03    0.91649E-02   -0.10790E-01 12240   0.359E+00    0.182E+00
DAV:   4    -0.266776370200E+03    0.36390E-04   -0.44377E-02 13008   0.171E+00    0.417E-01
DAV:   5    -0.266774283559E+03    0.20866E-02   -0.97334E-03 11876   0.114E+00    0.128E-01
DAV:   6    -0.266774316323E+03   -0.32764E-04   -0.23236E-03 12928   0.305E-01    0.624E-02
DAV:   7    -0.266774282589E+03    0.33734E-04   -0.14117E-04 10356   0.165E-01    0.349E-02
DAV:   8    -0.266774270931E+03    0.11658E-04   -0.59166E-05  7960   0.548E-02    0.140E-02
DAV:   9    -0.266774259198E+03    0.11733E-04   -0.18504E-05  5408   0.668E-02    0.268E-03
DAV:  10    -0.266774260271E+03   -0.10733E-05   -0.46454E-06  5160   0.209E-02
   1 F= -.26677426E+03 E0= -.26677426E+03  d E =-.201461E-52
  in kB     114.61387   114.00560   114.85635     0.00000     0.00000    -0.03331
  external pressure =      114.49 kB  Pullay stress =        0.00 kB

Li2TiF6 at 12 GPa, as DFT relaxed it:
P-31m; a 4.620, b 4.620, c 4.279, α 90.0, β 90.0, γ 120.0
Li 2d 0.333 0.667 0.500
Ti 1a 0.000 0.000 0.000
F 6k 0.000 0.328 0.249
Li has 6 F at 1.89 Å; Ti has 6 F at 1.85 Å.

VASP's OSZICAR for Li2TiF6 at 12 GPa, and the stress from its OUTCAR, to which the script adds a correction for the finite basis (the Pulay stress):
       N       E                     dE             d eps       ncg     rms          rms(c)
DAV:   1    -0.722212518516E+02   -0.72221E+02   -0.36584E+00  5304   0.356E+01    0.603E+00
DAV:   2    -0.716672539373E+02    0.55400E+00   -0.22414E+00  5304   0.413E+01    0.298E+00
DAV:   3    -0.714837609980E+02    0.18349E+00   -0.23069E-01  5416   0.105E+01    0.101E+00
DAV:   4    -0.714867132625E+02   -0.29523E-02   -0.99979E-02  5424   0.601E+00    0.765E-01
DAV:   5    -0.714758483371E+02    0.10865E-01   -0.25864E-02  5348   0.375E+00    0.904E-02
DAV:   6    -0.714759585326E+02   -0.11020E-03   -0.14254E-03  5504   0.729E-01    0.791E-02
DAV:   7    -0.714758673308E+02    0.91202E-04   -0.22295E-04  5236   0.382E-01    0.851E-03
DAV:   8    -0.714758677375E+02   -0.40668E-06   -0.26260E-05  4632   0.505E-02
   1 F= -.71475868E+02 E0= -.71475868E+02  d E =-.364343E-56
  in kB     111.76574   111.76574   112.08514     0.00000    -0.00000     0.00000
  external pressure =      111.87 kB  Pullay stress =        0.00 kB

